# Charges and bonding: HgXe2F6, polymorph S7

Calculated with VASP (r²SCAN+rVV10, r²SCAN and HSE06).

The nominal charges in HgXe2F6 are Hg +2, Xe +2 and F -1.

Charges and bonding of HgXe2F6 in polymorph S7
Structure: S7 (P1), 54 atoms
Method: Bader basins of the density in r²SCAN with rVV10, by critic2

Bader charges (e) and basin volumes (Å³), as each element's mean (± is the change with lighter settings and to HSE06, and at least 0.01)
Hg: +1.33 ± 0.05, nominal charge +2, volume 18.8, sites from +1.27 to +1.36
Xe: +1.24 ± 0.04, nominal charge +2, volume 29.2
F: -0.63 ± 0.02, nominal charge -1, volume 14.3, sites from -0.68 to -0.61
Nominal charges are assumed with the formula, for every polymorph alike, and need not be this structure's oxidation states

Hirshfeld charges (e), as each element's mean
Hg +0.54, Xe +0.50, F -0.26

Least density on the line between neighbours (e/Å³), as a mean, with their mean distance and the ELF there
Xe–F: 0.81 at 2.02 Å, ELF 0.50
Hg–F: 0.40 at 2.34 Å, ELF 0.11

Range of the smooth density's electrostatic energy at the nuclei, among each element's sites (eV; not core levels: no exchange, correlation or one-centre terms)
Hg 0.29, Xe 0.33, F 1.60

Wall time and hardware
Rough PBE steps, only to start the orbitals (for the charges), in VASP at 600 eV, 54 atoms of S7 (P1), 10 k-points, 284 bands: 541 s on 16 CPU cores (AMD EPYC)
r²SCAN+rVV10, self-consistent (for the charges), in VASP at 600 eV, 54 atoms of S7 (P1), 10 k-points, 284 bands: 861 s on 16 CPU cores (AMD EPYC)
r²SCAN+rVV10, ELF of converged orbitals (for the charges), in VASP at 600 eV, 54 atoms of S7 (P1), 10 k-points, 284 bands: 21 s on 16 CPU cores (AMD EPYC)
Rough PBE steps, only to start the orbitals (for the charges' error bars), in VASP at 500 eV, 54 atoms of S7 (P1), 4 k-points, 283 bands: 254 s on 16 CPU cores (Intel(R) Xeon(R) Processor)
r²SCAN, self-consistent (for the charges' error bars), in VASP at 500 eV, 54 atoms of S7 (P1), 4 k-points, 283 bands: 379 s on 16 CPU cores (Intel(R) Xeon(R) Processor)
HSE06, self-consistent from converged r²SCAN orbitals (for the charges' error bars), in VASP at 500 eV, 54 atoms of S7 (P1), 4 k-points, 256 bands: 6184 s on 16 CPU cores (Intel(R) Xeon(R) Processor)
Bader basins in critic2, 54 atoms of S7 (P1), grid 60×60×864: 10.0 s with 16 CPU threads (AMD EPYC)
Hirshfeld charges in critic2, 54 atoms of S7 (P1), grid 60×60×864: 12.0 s with 16 CPU threads (AMD EPYC)
